# Phonons of NpF3 in DFT: Np5Ge4F28

Calculated with VASP (r²SCAN+rVV10) and phonopy.

## The displacements

| Run | Atom | Displacement (Å) | Energy above the undisplaced cell (meV) | Restoring force over displacement (eV/Å²) | Electronic steps |
| --- | --- | --- | --- | --- | --- |
| 1 | Np 1 | 0.0070 0.0121 −0.0143 | 3.12 | 14.533 | 28 |
| 2 | Np 1 | 0.0140 0.0000 0.0143 | 2.89 | 13.658 | 28 |
| 3 | Np 1 | 0.0070 −0.0121 −0.0143 | 3.05 | 14.261 | 28 |
| 4 | F 19 | 0.0070 0.0121 −0.0143 | 1.11 | 5.037 | 28 |
| 5 | F 19 | 0.0140 0.0000 0.0143 | 1.46 | 6.021 | 29 |
| 6 | F 19 | 0.0070 −0.0121 −0.0143 | 1.95 | 8.245 | 29 |
| 7 | F 28 | 0.0070 0.0121 −0.0143 | 1.52 | 5.710 | 29 |
| 8 | F 28 | 0.0140 0.0000 0.0143 | 1.57 | 6.919 | 29 |
| 9 | F 28 | 0.0070 −0.0121 −0.0143 | 1.54 | 6.593 | 29 |
| 10 | F 55 | 0.0070 0.0121 −0.0143 | 1.34 | 6.511 | 29 |
| 11 | F 58 | 0.0070 0.0121 −0.0143 | 1.79 | 6.681 | 29 |
| 12 | F 67 | 0.0070 0.0121 −0.0143 | 1.17 | 4.540 | 29 |
| 13 | Np 1 | −0.0070 −0.0121 0.0143 | 3.17 | 14.478 | 29 |
| 14 | Np 1 | −0.0140 0.0000 −0.0143 | 3.07 | 13.731 | 28 |
| 15 | Np 1 | −0.0070 0.0121 0.0143 | 3.19 | 14.552 | 28 |
| 16 | F 19 | −0.0070 −0.0121 0.0143 | 1.41 | 4.997 | 29 |
| 17 | F 19 | −0.0140 0.0000 −0.0143 | 1.41 | 5.830 | 29 |
| 18 | F 19 | −0.0070 0.0121 0.0143 | 1.88 | 8.408 | 29 |
| 19 | F 28 | −0.0070 −0.0121 0.0143 | 1.25 | 5.651 | 29 |
| 20 | F 28 | −0.0140 0.0000 −0.0143 | 1.70 | 6.932 | 28 |
| 21 | F 28 | −0.0070 0.0121 0.0143 | 1.62 | 6.656 | 29 |
| 22 | F 55 | −0.0070 −0.0121 0.0143 | 1.77 | 6.562 | 28 |
| 23 | F 58 | −0.0070 −0.0121 0.0143 | 1.32 | 6.406 | 28 |
| 24 | F 67 | −0.0070 −0.0121 0.0143 | 1.15 | 4.459 | 29 |

## The run that the report quotes

```
DAV:  22    -0.194730188339E+04   -0.38296E-03   -0.11397E-04 22576   0.342E-02    0.481E-02
DAV:  23    -0.194730268014E+04   -0.79675E-03   -0.33978E-04 24072   0.863E-02    0.372E-02
DAV:  24    -0.194730342686E+04   -0.74673E-03   -0.95375E-04 24824   0.127E-01    0.235E-02
DAV:  25    -0.194730372492E+04   -0.29805E-03   -0.80035E-04 24280   0.101E-01    0.137E-02
DAV:  26    -0.194730377419E+04   -0.49278E-04   -0.23175E-04 22152   0.461E-02    0.674E-03
DAV:  27    -0.194730378588E+04   -0.11689E-04   -0.11979E-04 14928   0.192E-02    0.418E-03
DAV:  28    -0.194730378764E+04   -0.17615E-05   -0.64716E-06 11656   0.101E-02
   1 F= -.19473038E+04 E0= -.19473038E+04  d E =-.413892E-14  mag=    72.0000
```

```
  FREE ENERGIE OF THE ION-ELECTRON SYSTEM (eV)
  ---------------------------------------------------
  free  energy   TOTEN  =     -1947.30378764 eV

  energy  without entropy=    -1947.30378764  energy(sigma->0) =    -1947.30378764
 POSITION                                       TOTAL-FORCE (eV/Angst)
 -----------------------------------------------------------------------------------
      9.49195      0.35677    -10.28986         0.003530      0.004703     -0.000366
      2.41460      0.35677     -3.03687         0.009541      0.017270     -0.015598
      9.49195      0.35677     -3.03687        -0.001258      0.009081     -0.001188
      9.09975     -4.21644     -3.03687        -0.007676     -0.001157     -0.002216
      5.56108      1.91272     -3.03687         0.009978      0.031563     -0.029496
      5.56108      1.91272    -10.28986        -0.010409     -0.007646     -0.004057
      6.17902     -2.26949     -3.03687         0.009771      0.004600     -0.013246
      6.17902     -2.26949    -10.28986         0.010113     -0.007965     -0.001860
      9.71769      3.85968     -3.03687         0.001356     -0.009116      0.000526
      2.41460     -0.35677     -0.58963         0.000792     -0.000431     -0.003981
      9.49195     -0.35677     -0.58963        -0.000126     -0.004863      0.004824
      9.49195     -0.35677     -7.84263        -0.001661     -0.011743      0.003036
      5.56108     -1.91272     -0.58963        -0.009390      0.027479     -0.017130
      5.56108     -1.91272     -7.84263        -0.004478      0.002001      0.004469
      9.09975      4.21644     -0.58963        -0.008525     -0.000400      0.004478
      6.17902      2.26949     -7.84263         0.000505     -0.002300      0.012738
      9.71769     -3.85968     -0.58963         0.006750      0.005104      0.002047
      6.17902      2.26949     -0.58963         0.003931      0.004060     -0.012420
      4.66275     -0.35677     -4.21613         0.001315      0.002902     -0.028232
     11.74010     -0.35677     -4.21613        -0.002572     -0.009598      0.003587
      4.66275     -0.35677      3.03687        -0.001988     -0.008189      0.010021
      8.59362     -1.91272      3.03687         0.009804      0.006057     -0.001665
      8.59362     -1.91272     -4.21613         0.006603      0.004863      0.002972
      5.05494      4.21644     -4.21613         0.006222     -0.008697      0.010629
      4.43701     -3.85968     -4.21613        -0.005171      0.007602     -0.001824
      7.97568      2.26949      3.03687        -0.002920      0.005953      0.003741
      7.97568      2.26949     -4.21613        -0.014819      0.000228      0.009451
      4.66275      0.35677      0.58963         0.007149      0.018247     -0.032333
      4.66275      0.35677     -6.66337        -0.000163      0.006617      0.002753
     11.74010      0.35677     -6.66337        -0.001642      0.005531     -0.002868
      5.05494     -4.21644     -6.66337         0.005524      0.005007     -0.004675
      8.59362      1.91272      0.58963         0.006949     -0.003637     -0.005222
      8.59362      1.91272     -6.66337         0.004851     -0.009729      0.001924
      7.97568     -2.26949     -6.66337        -0.006787     -0.002745     -0.007389
      4.43701      3.85968     -6.66337        -0.008265     -0.010149      0.003264
      7.97568     -2.26949      0.58963         0.001173     -0.004036     -0.004196
      3.53867     -2.04305     -2.35887         0.017790      0.028853     -0.014260
     10.61602     -2.04305     -2.35887         0.001176      0.000595     -0.014695
      7.07735      4.08611     -2.35887        -0.005062     -0.007926     -0.014927
      7.07735     -4.08611     -1.26763         0.005629     -0.001942      0.013951
      3.53868      2.04305     -1.26763         0.005200      0.015238      0.007780
     10.61603      2.04305     -1.26763        -0.006059     -0.004795      0.016323
      7.07735     -4.08611     -4.89413        -0.001418      0.008059      0.015574
      3.53868      2.04305     -4.89413         0.005929     -0.004673      0.021946
     10.61603      2.04305     -4.89413         0.000193     -0.004767      0.015497
      3.53867     -2.04305     -5.98537         0.002997      0.005207     -0.013873
     10.61602     -2.04305     -5.98537         0.001396      0.001035     -0.016804
      7.07735      4.08611     -5.98537        -0.007045     -0.011683     -0.005500
      7.07735     -0.00000      5.43975        -0.002649      0.004115     -0.002462
      7.07735     -0.00000     -1.81325         0.018116      0.010241     -0.003001
      7.07735      0.00000     -9.06625        -0.000814     -0.009422      0.000491
      7.07735      0.00000      1.81325         0.008438      0.003100      0.002147
      7.07735      0.00000     -5.43975        -0.005822      0.001253      0.004804
      7.07735      0.00000    -12.69275        -0.004802     -0.002257      0.000762
      4.65405      0.01210     -1.82756        -0.089843     -0.191757      0.198790
      4.64707      0.00000     -9.06625         0.007974      0.003781     -0.005023
     11.72441      0.00000     -9.06625         0.007871      0.004323     -0.004899
      8.29249     -2.10469     -1.81325        -0.009103     -0.010575      0.009359
      8.29249     -2.10469     -9.06625        -0.006831      0.045898      0.010914
      4.75382      4.02448     -9.06625         0.034116      0.022857      0.008515
      8.29249      2.10469     -9.06625        -0.008550      0.035422      0.007741
      4.75382     -4.02448     -9.06625        -0.015032     -0.014901      0.009345
      8.29249      2.10469     -1.81325         0.028065      0.010622      0.005369
      9.50763     -0.00000      1.81325        -0.030255     -0.006795     -0.009729
      9.50763      0.00000     -5.43975         0.001226      0.005662     -0.004319
      2.43028     -0.00000      1.81325         0.014945     -0.000383     -0.033326
      9.40088     -4.02448      1.81325         0.000815     -0.005624      0.003784
      5.86221      2.10469      1.81325        -0.012028     -0.027050     -0.001980
      5.86221      2.10469     -5.43975         0.018909      0.021561     -0.051597
      5.86221     -2.10469     -5.43975         0.010798     -0.022498     -0.008138
      9.40088      4.02448      1.81325         0.002553      0.012952     -0.005089
      5.86221     -2.10469      1.81325        -0.006834      0.019807     -0.033964
 -----------------------------------------------------------------------------------
    total drift:                                0.000564      0.001043     -0.000936
```

## Frequencies at the wave vectors that the supercell holds, in THz

(−0.333, −0.333, 0.333): 0.81 1.78 1.90 1.90 2.10 2.10 2.25 2.25 2.46 2.50 2.61 2.92 2.92 3.23 3.62 3.62 3.76 3.91 4.07 4.07 4.41 4.41 5.00 5.00 5.19 5.19 5.40 5.40 5.55 5.68 6.18 6.26 6.88 6.88 7.20 7.20 7.52 8.08 8.08 8.09 8.34 8.34 8.37 8.62 8.62 8.74 8.90 8.90 9.40 9.54 9.54 9.63 9.63 9.79 10.07 10.07 10.24 10.47 10.47 10.64 11.06 11.06 11.35 11.65 11.72 11.72 13.07 13.07 13.15 13.43 13.43 13.56

Further known sources of error: the phonons' missing dipole–dipole term.
